# Powder patterns and thermal motion: Fr5Hg, polymorph S6

DFT here is VASP in r²SCAN+rVV10.

Fr5Hg is treated as an alloy, with no charges.

Conventional cell of polymorph S6 in DFT, without thermal expansion
| Space group | a (Å) | b | c | α (°) | β | γ |
| --- | --- | --- | --- | --- | --- | --- |
| P1 | 5.283 | 10.058 | 42.619 | 94.9 | 90.5 | 100.8 |

Its highest X-ray peaks from 2θ = 3.1° to 70°, simulated for a wavelength of 1.5406 Å and lines 0.12° wide, each given by the reflection that adds the most at its top
| h k l | d (Å) | 2θ (°) | Peak's height (highest = 100) |
| --- | --- | --- | --- |
| 0 0 2 | 21.224 | 4.16 | 49 |
| 1 −1 5 | 4.345 | 20.43 | 41 |
| 0 2 4 | 4.320 | 20.54 | 45 |
| −1 1 5 | 4.265 | 20.81 | 100 |
| −1 3 9 | 2.481 | 36.17 | 37 |
| 0 4 −2 | 2.469 | 36.35 | 28 |

Limits and warnings
Texture, absorption, anomalous scattering and diffuse scattering are left out.
The peaks' angles have no error bar, since PET-MAD's relaxed structure is too far from DFT's for their lines to be compared.
No thermal factors or expansion could be calculated for S6, since too many of its interpolated phonons in PET-MAD are imaginary.
Neutrons are strongly absorbed by natural Hg, and that absorption is left out.
No neutron scattering length is tabulated for Fr in pymatgen, so there is no neutron pattern.

Potential
The potential here is PET-MAD (pet-mad-s v1.6.0), an open one that learned r²SCAN and covers these elements. It has no spin–orbit coupling, and no bar covers that. Fr is given a mass of 223.02, and the heat and damage of radioactive decay are left out.
